# Phonons of LaGaCu9Si3 in DFT: La2GaCu10Si5Sb6

Calculated with VASP (r²SCAN+rVV10) and phonopy.

## The displacements

| Run | Atom | Displacement (Å) | Energy above the undisplaced cell (meV) | Restoring force over displacement (eV/Å²) | Electronic steps |
| --- | --- | --- | --- | --- | --- |
| 1 | Si 1 | 0.0114 0.0000 −0.0165 | 2.01 | 8.740 | 18 |
| 2 | Si 1 | 0.0000 −0.0200 0.0000 | 1.45 | 8.549 | 18 |
| 3 | Si 1 | −0.0173 0.0100 0.0000 | 1.04 | 7.539 | 22 |
| 4 | Si 2 | 0.0114 0.0000 −0.0165 | 1.59 | 8.392 | 18 |
| 5 | Si 2 | 0.0000 −0.0200 0.0000 | 1.80 | 8.319 | 19 |
| 6 | Si 2 | −0.0173 0.0100 0.0000 | 0.71 | 7.029 | 18 |
| 7 | Si 5 | 0.0114 0.0000 −0.0165 | 1.38 | 8.208 | 17 |
| 8 | Si 5 | 0.0000 −0.0200 0.0000 | 1.78 | 8.522 | 21 |
| 9 | Si 5 | −0.0173 0.0100 0.0000 | 2.21 | 7.782 | 18 |
| 10 | Cu 7 | 0.0114 0.0000 −0.0165 | 1.30 | 5.973 | 22 |
| 11 | Cu 7 | 0.0000 −0.0200 0.0000 | 1.04 | 5.579 | 17 |
| 12 | Cu 7 | −0.0173 0.0100 0.0000 | 1.76 | 8.274 | 18 |
| 13 | Cu 8 | 0.0114 0.0000 −0.0165 | 1.16 | 5.508 | 18 |
| 14 | Cu 8 | 0.0000 −0.0200 0.0000 | 1.10 | 5.918 | 22 |
| 15 | Cu 8 | −0.0173 0.0100 0.0000 | 1.72 | 7.886 | 18 |
| 16 | Cu 11 | 0.0114 0.0000 −0.0165 | 1.38 | 6.529 | 18 |
| 17 | Cu 11 | 0.0000 −0.0200 0.0000 | 1.26 | 6.346 | 18 |
| 18 | Cu 11 | −0.0173 0.0100 0.0000 | 1.50 | 7.666 | 16 |
| 19 | Cu 12 | 0.0114 0.0000 −0.0165 | 1.16 | 5.580 | 18 |
| 20 | Cu 12 | 0.0000 −0.0200 0.0000 | 1.16 | 5.862 | 21 |
| 21 | Cu 12 | −0.0173 0.0100 0.0000 | 1.47 | 7.398 | 19 |
| 22 | Cu 15 | 0.0114 0.0000 −0.0165 | 1.80 | 9.631 | 17 |
| 23 | Cu 15 | 0.0000 −0.0200 0.0000 | 1.78 | 8.880 | 18 |
| 24 | Cu 15 | −0.0173 0.0100 0.0000 | 1.49 | 7.209 | 19 |
| 25 | Cu 16 | 0.0114 0.0000 −0.0165 | 1.96 | 9.282 | 21 |
| 26 | Cu 16 | 0.0000 −0.0200 0.0000 | 1.81 | 8.613 | 18 |
| 27 | Cu 16 | −0.0173 0.0100 0.0000 | 1.62 | 7.546 | 17 |
| 28 | Cu 19 | 0.0114 0.0000 −0.0165 | 1.71 | 8.483 | 19 |
| 29 | Cu 19 | 0.0000 −0.0200 0.0000 | 1.85 | 9.956 | 18 |
| 30 | Cu 19 | −0.0173 0.0100 0.0000 | 1.48 | 6.702 | 18 |
| 31 | Cu 20 | 0.0114 0.0000 −0.0165 | 1.83 | 9.045 | 17 |
| 32 | Cu 20 | 0.0000 −0.0200 0.0000 | 1.96 | 8.988 | 19 |
| 33 | Cu 20 | −0.0173 0.0100 0.0000 | 1.47 | 6.886 | 18 |
| 34 | Cu 23 | 0.0114 0.0000 −0.0165 | 2.26 | 11.217 | 17 |
| 35 | Cu 23 | 0.0000 −0.0200 0.0000 | 2.32 | 11.268 | 23 |
| 36 | Cu 23 | −0.0173 0.0100 0.0000 | 2.05 | 10.068 | 42 |
| 37 | Ga 25 | 0.0114 0.0000 −0.0165 | 1.76 | 8.166 | 18 |
| 38 | Ga 25 | 0.0000 −0.0200 0.0000 | 1.40 | 8.237 | 18 |
| 39 | Ga 25 | −0.0173 0.0100 0.0000 | 2.22 | 8.031 | 18 |
| 40 | La 27 | 0.0114 0.0000 −0.0165 | 1.28 | 6.326 | 16 |
| 41 | La 27 | 0.0000 −0.0200 0.0000 | 1.35 | 6.854 | 18 |
| 42 | La 27 | −0.0173 0.0100 0.0000 | 1.38 | 6.349 | 18 |
| 43 | Si 1 | −0.0114 0.0000 0.0165 | 1.48 | 8.407 | 19 |
| 44 | Si 1 | 0.0000 0.0200 0.0000 | 1.97 | 8.260 | 19 |
| 45 | Si 1 | 0.0173 −0.0100 −0.0000 | 2.16 | 8.117 | 17 |
| 46 | Si 2 | −0.0114 0.0000 0.0165 | 1.74 | 7.908 | 18 |
| 47 | Si 2 | 0.0000 0.0200 0.0000 | 1.59 | 8.274 | 19 |
| 48 | Si 2 | 0.0173 −0.0100 −0.0000 | 2.36 | 7.962 | 18 |
| 49 | Si 5 | −0.0114 0.0000 0.0165 | 1.99 | 8.318 | 18 |
| 50 | Si 5 | 0.0000 0.0200 0.0000 | 1.74 | 8.729 | 19 |
| 51 | Si 5 | 0.0173 −0.0100 −0.0000 | 0.89 | 7.406 | 17 |
| 52 | Cu 7 | −0.0114 0.0000 0.0165 | 1.14 | 5.891 | 18 |
| 53 | Cu 7 | 0.0000 0.0200 0.0000 | 1.28 | 5.641 | 18 |
| 54 | Cu 7 | 0.0173 −0.0100 −0.0000 | 1.66 | 8.468 | 18 |
| 55 | Cu 8 | −0.0114 0.0000 0.0165 | 1.11 | 5.531 | 21 |
| 56 | Cu 8 | 0.0000 0.0200 0.0000 | 1.32 | 5.873 | 18 |
| 57 | Cu 8 | 0.0173 −0.0100 −0.0000 | 1.52 | 7.942 | 25 |
| 58 | Cu 11 | −0.0114 0.0000 0.0165 | 1.30 | 6.528 | 18 |
| 59 | Cu 11 | 0.0000 0.0200 0.0000 | 1.37 | 6.490 | 18 |
| 60 | Cu 11 | 0.0173 −0.0100 −0.0000 | 1.61 | 7.524 | 18 |
| 61 | Cu 12 | −0.0114 0.0000 0.0165 | 1.17 | 5.687 | 17 |
| 62 | Cu 12 | 0.0000 0.0200 0.0000 | 1.28 | 6.032 | 21 |
| 63 | Cu 12 | 0.0173 −0.0100 −0.0000 | 1.53 | 7.278 | 18 |
| 64 | Cu 15 | −0.0114 0.0000 0.0165 | 2.06 | 9.394 | 21 |
| 65 | Cu 15 | 0.0000 0.0200 0.0000 | 1.82 | 8.799 | 22 |
| 66 | Cu 15 | 0.0173 −0.0100 −0.0000 | 1.48 | 7.271 | 19 |
| 67 | Cu 16 | −0.0114 0.0000 0.0165 | 1.89 | 9.638 | 18 |
| 68 | Cu 16 | 0.0000 0.0200 0.0000 | 1.71 | 8.593 | 21 |
| 69 | Cu 16 | 0.0173 −0.0100 −0.0000 | 1.48 | 7.593 | 18 |
| 70 | Cu 19 | −0.0114 0.0000 0.0165 | 1.78 | 8.640 | 16 |
| 71 | Cu 19 | 0.0000 0.0200 0.0000 | 2.20 | 9.942 | 18 |
| 72 | Cu 19 | 0.0173 −0.0100 −0.0000 | 1.28 | 6.783 | 20 |
| 73 | Cu 20 | −0.0114 0.0000 0.0165 | 1.80 | 8.785 | 19 |
| 74 | Cu 20 | 0.0000 0.0200 0.0000 | 1.71 | 9.006 | 17 |
| 75 | Cu 20 | 0.0173 −0.0100 −0.0000 | 1.31 | 6.660 | 22 |
| 76 | Cu 23 | −0.0114 0.0000 0.0165 | 2.31 | 11.268 | 18 |
| 77 | Cu 23 | 0.0000 0.0200 0.0000 | 2.24 | 11.168 | 21 |
| 78 | Cu 23 | 0.0173 −0.0100 −0.0000 | 2.01 | 9.879 | 18 |
| 79 | Ga 25 | −0.0114 0.0000 0.0165 | 1.66 | 8.539 | 17 |
| 80 | Ga 25 | 0.0000 0.0200 0.0000 | 1.96 | 8.151 | 18 |
| 81 | Ga 25 | 0.0173 −0.0100 −0.0000 | 0.94 | 7.402 | 17 |
| 82 | La 27 | −0.0114 0.0000 0.0165 | 1.51 | 7.312 | 22 |
| 83 | La 27 | 0.0000 0.0200 0.0000 | 1.44 | 6.818 | 17 |
| 84 | La 27 | 0.0173 −0.0100 −0.0000 | 1.17 | 6.026 | 17 |

## The run that the report quotes

```
DAV:  17    -0.331711450689E+03   -0.49554E-05   -0.44068E-05 24768   0.548E-02    0.125E-01
DAV:  18    -0.331711458929E+03   -0.82398E-05   -0.34896E-05 23092   0.526E-02    0.113E-01
DAV:  19    -0.331711447125E+03    0.11804E-04   -0.44574E-05 21160   0.103E-01    0.636E-02
DAV:  20    -0.331711452599E+03   -0.54736E-05   -0.42367E-05 25200   0.434E-02    0.553E-02
DAV:  21    -0.331711448557E+03    0.40412E-05   -0.20337E-05 20144   0.572E-02    0.448E-02
DAV:  22    -0.331711449928E+03   -0.13707E-05   -0.14759E-05 23656   0.215E-02    0.481E-02
DAV:  23    -0.331711449733E+03    0.19456E-06   -0.36646E-06 13808   0.266E-02
   1 F= -.33171145E+03 E0= -.33170078E+03  d E =-.213487E-01
```

```
  FREE ENERGIE OF THE ION-ELECTRON SYSTEM (eV)
  ---------------------------------------------------
  free  energy   TOTEN  =      -331.71144973 eV

  energy  without entropy=     -331.69010101  energy(sigma->0) =     -331.70077537
 POSITION                                       TOTAL-FORCE (eV/Angst)
 -----------------------------------------------------------------------------------
     -0.33575     -4.63505     -1.91736        -0.028176     -0.026399      0.017815
      2.60161      0.59606     -6.24598        -0.074992     -0.015270     -0.028680
      0.30840     -0.59606     -2.92935        -0.023508     -0.003700     -0.033128
      1.95746     -3.43089     -5.23399        -0.024123      0.010261     -0.016872
     -2.20046     -3.43423     -4.68476         0.039894     -0.019529      0.045070
     -4.49367     -4.63171     -1.36813         0.029980     -0.005453      0.009045
      1.11029     -1.05011     -5.29156         0.002880     -0.005169      0.005313
     -0.05312     -3.02801     -3.69504         0.003800     -0.004328      0.002316
     -2.34633     -5.03793     -0.37841         0.020846      0.003973      0.008366
     -1.18292      1.05012     -1.97493        -0.002717     -0.002855     -0.016657
     -3.60832      1.08816     -1.30056        -0.002181      0.000196     -0.003082
     -2.48460     -5.02687     -2.90256        -0.003872     -0.003231     -0.002433
     -0.19139     -3.03907     -6.21919         0.013127     -0.004226     -0.000173
     -1.31511     -1.08816     -4.61719        -0.015929     -0.002113     -0.017992
      3.16050     -5.56067     -4.67930         0.007199      0.003120     -0.018930
      1.30777     -6.58756     -1.97299         0.010802      0.004083     -0.003603
      3.60098     -1.47838     -5.28962         0.004031     -0.002163      0.013797
      0.86729     -2.50527     -1.36267        -0.000424     -0.002736     -0.004751
      2.54211     -7.69779     -3.73516         0.000501     -0.006630      0.000790
      1.92419     -4.41550     -2.91562         0.004545      0.003610      0.005212
      0.24890     -0.36815     -0.41853         0.011875     -0.069075     -0.014806
      4.21740     -3.65044     -6.23225         0.011262     -0.058830     -0.013615
      4.52834     -6.07560     -6.62321         0.002297      0.225652      0.010649
      2.23513     -2.01033     -3.30658        -0.002433      0.000077     -0.001472
     -5.11923     -0.57971     -0.37341        -0.004247     -0.025356      0.027338
     -2.82602      0.57972     -3.69004         0.013063      0.007432      0.021767
     -0.11635      2.02368     -4.95160         0.007315     -0.003939     -0.004632
     -2.40957     -2.02369     -1.63497        -0.000815      0.002599      0.013351
 -----------------------------------------------------------------------------------
    total drift:                               -0.000206      0.000033     -0.001892
```

## Frequencies at the wave vectors that the supercell holds, in THz
